# HSE06 under pressure for RbSb2Br11: Rb3Sb5Br28

Its self-consistent runs, the preliminary ones and those for corrections included. Energies and band edges depend on the cutoff and k-points, and different programs and functionals share no zero. A gap that is reported also takes in k-points off these meshes
| Program | Functional | Cutoff (eV) | Cell | Å³/atom | k-points | Energy (eV) | Band edges on its mesh (eV) | Pressure (GPa) | Largest force (eV/Å) |
| --- | --- | --- | --- | --- | --- | --- | --- | --- | --- |
| Our DFT code | r2scan+rvv10 | 500 | Rb1Sb2Br11 | 34.279 | 46 | −46986.76862 | 1.9516 2.9092 | −0.058 | 0.0010 |
| Our DFT code | r2scan+rvv10 | 500 | Rb1Sb2Br11 | 34.624 | 46 | −46986.76416 | 1.8635 2.8216 | −0.159 | 0.0017 |
| Our DFT code | r2scan+rvv10 | 500 | Rb1Sb2Br11 | 34.624 | 46 | −46986.76433 | 1.8501 2.8208 | −0.162 | 0.0017 |
| Our DFT code | r2scan+rvv10 | 500 | Rb1Sb2Br11 | 34.624 | 46 | −46986.76449 | 1.8576 2.8317 | −0.147 | 0.0019 |
| Our DFT code | r2scan+rvv10 | 500 | Rb1Sb2Br11 | 34.279 | 46 | −46986.76740 | 1.9559 2.9183 | −0.060 | 0.0009 |
| Our DFT code | r2scan+rvv10 | 500 | Rb1Sb2Br11 | 34.279 | 46 | −46986.76867 | 1.9448 2.8999 | −0.055 | 0.0010 |
| Our DFT code | r2scan+rvv10 | 500 | Rb1Sb2Br11 | 34.279 | 46 | −46986.76671 | 1.9457 2.9200 | −0.057 | 0.0021 |
| Our DFT code | r2scan+rvv10 | 500 | Rb1Sb2Br11 | 33.600 | 46 | −46986.76561 | 2.1420 3.0821 | 0.166 | 0.0017 |
| Our DFT code | r2scan+rvv10 | 500 | Rb1Sb2Br11 | 34.972 | 46 | −46986.75914 | 1.7665 2.7424 | −0.248 | 0.0020 |
| Our DFT code | r2scan+rvv10 | 500 | Rb1Sb2Br11 | 33.600 | 46 | −46986.76555 | 2.1437 3.0836 | 0.167 | 0.0011 |
| Our DFT code | r2scan+rvv10 | 500 | Rb1Sb2Br11 | 34.972 | 46 | −46986.75924 | 1.7643 2.7409 | −0.248 | 0.0012 |
| Our DFT code | hse06 | 500 | Rb1Sb2Br11 | 34.279 | 10 | −46891.15608 | 1.4858 3.1516 |  |  |
| Our DFT code | r2scan+rvv10 | 500 | Rb1Sb2Br11 | 33.600 | 38 | −46986.76555 | 2.1456 3.0836 |  |  |
| Our DFT code | r2scan+rvv10 | 500 | Rb1Sb2Br11 | 34.279 | 31 | −46986.76856 | 1.9534 2.9093 |  |  |
| Our DFT code | r2scan+rvv10 | 500 | Rb1Sb2Br11 | 34.972 | 31 | −46986.75921 | 1.7661 2.7409 |  |  |
| Our DFT code | hse06 | 500 | Rb1Sb2Br11 | 33.600 | 10 | −46891.07868 | 1.6781 3.3228 |  |  |
| Our DFT code | hse06 | 500 | Rb1Sb2Br11 | 34.279 | 10 | −46891.15660 | 1.4809 3.1542 |  |  |
| Our DFT code | hse06 | 500 | Rb1Sb2Br11 | 34.972 | 10 | −46891.22226 | 1.2888 2.9912 |  |  |
